# Ordering by a cluster expansion and Monte Carlo: Al5Bi2Cl21

DFT here is VASP in r²SCAN+rVV10.

## The cells

The lattice of Al5Bi2Cl21 (F1), in its primitive cell (Å, degrees and fractional coordinates), with the shared sites' fillings Al 0.714, Bi 0.286
C2/m; a 6.219, b 6.219, c 6.214, α 99.4, β 99.4, γ 119.8
Al/Bi 0.837 0.163 0.000
Al/Bi 0.163 0.837 0.000
Cl 0.784 0.784 0.768
Cl 0.216 0.216 0.232
Cl 0.934 0.572 0.231
Cl 0.428 0.066 0.769
Cl 0.066 0.428 0.769
Cl 0.572 0.934 0.231

The last line of VASP's OSZICAR on the fine mesh, in eV for the primitive cell
O1, 56 atoms: 1 F= -.63120609E+03 E0= -.63120609E+03  d E =-.384616E-49
O2, 56 atoms: 1 F= -.63119893E+03 E0= -.63119893E+03  d E =-.161750E-61
O5, 56 atoms: 1 F= -.63115300E+03 E0= -.63115300E+03  d E =-.580924E-47
O6, 56 atoms: 1 F= -.63111230E+03 E0= -.63111230E+03  d E =-.185939E-48
O7, 56 atoms: 1 F= -.63109566E+03 E0= -.63109566E+03  d E =-.735890E-31
O8, 56 atoms: 1 F= -.63107430E+03 E0= -.63107430E+03  d E =-.131308E-80
O10, 56 atoms: 1 F= -.63104759E+03 E0= -.63104759E+03  d E =-.917442E-42
O11, 56 atoms: 1 F= -.63104394E+03 E0= -.63104394E+03  d E =-.245780E-49
F1-28, 56 atoms: 1 F= -.63103803E+03 E0= -.63103803E+03  d E =-.235350E-38
O13, 56 atoms: 1 F= -.63101826E+03 E0= -.63101826E+03  d E =-.100311E-45
O14, 56 atoms: 1 F= -.63100849E+03 E0= -.63100849E+03  d E =-.593534E-21
O15, 56 atoms: 1 F= -.63093966E+03 E0= -.63093966E+03  d E =-.189262E-26
O16, 56 atoms: 1 F= -.63076399E+03 E0= -.63076399E+03  d E =-.406938E-78

Orderings in DFT, in meV per atom from the lowest. Those without an earlier name are named O with their rank
| Ordering | Atoms | Space group | Volume (Å³/atom) | Gap in r²SCAN+rVV10 (eV) | DFT | Predicted with it left out |
| --- | --- | --- | --- | --- | --- | --- |
| O1 | 56 | P1 | 24.70 | 4.074 | 0.00 | 1.18 |
| O2 | 56 | P1 | 24.70 | 4.081 | 0.13 | 0.98 |
| F1-1 | 56 | P1 | 24.70 | 4.056 | 0.36 | 2.48 |
| F1-3 | 56 | P1 | 24.71 | 4.083 | 0.80 | 2.79 |
| O5 | 56 | P1 | 24.68 | 4.107 | 0.95 | 1.01 |
| O6 | 56 | P1 | 24.85 | 4.099 | 1.67 | 2.39 |
| O7 | 56 | P1 | 24.68 | 4.041 | 1.97 | 2.89 |
| O8 | 56 | P-1 | 24.30 | 3.638 | 2.35 | 4.48 |
| F1-SQS | 56 | P-1 | 24.67 | 3.901 | 2.47 | 2.27 |
| O10 | 56 | P-1 | 24.70 | 3.826 | 2.83 | 5.16 |
| O11 | 56 | P1 | 24.69 | 4.029 | 2.90 | 1.56 |
| F1-28 | 56 | P1 | 24.74 | 4.126 | 3.00 | 1.59 |
| O13 | 56 | P-1 | 24.76 | 4.085 | 3.35 | 1.53 |
| O14 | 56 | P1 | 24.96 | 4.140 | 3.53 | 1.66 |
| O15 | 56 | P1 | 24.90 | 3.972 | 4.76 | 3.29 |
| O16 | 56 | P1 | 24.73 | 4.038 | 7.89 | 3.38 |

## The lowest new orderings as DFT relaxed them

## Every temperature

Canonical Monte Carlo (mchammer), cooling 16 boxes of 7×12×12 cells with 2016 shared sites, for about 76 kept sweeps at each temperature. Energies are from the lowest ordering in DFT, and ± is the standard error over the boxes. Vibrations are left out. The random limit has 3.06 meV per atom (± 0.92 over refits in its height over the lowest ordering's fitted energy), and an entropy of 0.1496 k per atom, from which the rest is integrated. Its error grows on cooling, and can take it below zero
| T (K) | Energy (meV/atom) | Heat capacity (k per shared site) | Entropy (k/atom) | Free energy (meV/atom) |
| --- | --- | --- | --- | --- |
| 40000 | 3.10 ± 0.00 | 0.000 ± 0.000 | 0.1496 | −512.47 |
| 16000 | 3.08 ± 0.00 | 0.000 ± 0.000 | 0.1496 | −203.13 |
| 9000 | 3.05 ± 0.00 | 0.000 ± 0.000 | 0.1495 | −112.92 |
| 6000 | 3.02 ± 0.00 | 0.001 ± 0.000 | 0.1495 | −74.27 |
| 4000 | 2.98 ± 0.00 | 0.001 ± 0.000 | 0.1494 | −48.51 |
| 3000 | 2.93 ± 0.00 | 0.002 ± 0.000 | 0.1492 | −35.65 |
| 2400 | 2.90 ± 0.00 | 0.004 ± 0.000 | 0.1491 | −27.93 |
| 2000 | 2.86 ± 0.00 | 0.005 ± 0.000 | 0.1489 | −22.80 |
| 1700 | 2.82 ± 0.00 | 0.007 ± 0.000 | 0.1486 | −18.95 |
| 1450 | 2.77 ± 0.00 | 0.008 ± 0.000 | 0.1483 | −15.76 |
| 1200 | 2.71 ± 0.00 | 0.012 ± 0.000 | 0.1477 | −12.57 |
| 1050 | 2.67 ± 0.00 | 0.016 ± 0.001 | 0.1473 | −10.66 |
| 900 | 2.61 ± 0.00 | 0.020 ± 0.001 | 0.1466 | −8.76 |
| 780 | 2.54 ± 0.00 | 0.027 ± 0.001 | 0.1457 | −7.25 |
| 680 | 2.48 ± 0.00 | 0.035 ± 0.002 | 0.1446 | −6.00 |
| 600 | 2.41 ± 0.00 | 0.041 ± 0.001 | 0.1435 | −5.00 |
| 520 | 2.33 ± 0.00 | 0.055 ± 0.003 | 0.1417 | −4.02 |
| 450 | 2.24 ± 0.00 | 0.072 ± 0.003 | 0.1395 | −3.17 |
| 390 | 2.14 ± 0.00 | 0.082 ± 0.004 | 0.1368 | −2.46 |
| 340 | 2.03 ± 0.00 | 0.112 ± 0.003 | 0.1332 | −1.87 |
| 300 | 1.92 ± 0.00 | 0.151 ± 0.008 | 0.1294 | −1.42 |
| 260 | 1.78 ± 0.00 | 0.181 ± 0.005 | 0.1235 | −0.99 |
| 225 | 1.62 ± 0.00 | 0.242 ± 0.005 | 0.1158 | −0.62 |
| 218 | 1.58 ± 0.00 | 0.261 ± 0.006 | 0.1136 | −0.55 |
| 210 | 1.54 ± 0.00 | 0.287 ± 0.006 | 0.1112 | −0.48 |
| 202 | 1.48 ± 0.00 | 0.299 ± 0.009 | 0.1080 | −0.40 |
| 195 | 1.43 ± 0.00 | 0.324 ± 0.007 | 0.1053 | −0.34 |
| 185 | 1.35 ± 0.00 | 0.389 ± 0.013 | 0.1000 | −0.25 |
| 176 | 1.27 ± 0.00 | 0.469 ± 0.023 | 0.0949 | −0.17 |
| 170 | 1.20 ± 0.00 | 0.532 ± 0.036 | 0.0902 | −0.12 |
| 160 | 1.03 ± 0.01 | 0.618 ± 0.044 | 0.0785 | −0.05 |
| 151 | 0.90 ± 0.01 | 0.484 ± 0.033 | 0.0685 | 0.01 |
| 145 | 0.81 ± 0.00 | 0.402 ± 0.019 | 0.0619 | 0.04 |
| 134 | 0.72 ± 0.00 | 0.320 ± 0.015 | 0.0546 | 0.09 |
| 125 | 0.66 ± 0.00 | 0.241 ± 0.013 | 0.0491 | 0.13 |
| 105 | 0.58 ± 0.00 | 0.138 ± 0.008 | 0.0406 | 0.21 |
| 90 | 0.54 ± 0.00 | 0.089 ± 0.006 | 0.0355 | 0.26 |
| 75 | 0.51 ± 0.00 | 0.087 ± 0.008 | 0.0313 | 0.31 |
| 62 | 0.48 ± 0.00 | 0.059 ± 0.004 | 0.0271 | 0.34 |
| 50 | 0.47 ± 0.00 | 0.047 ± 0.004 | 0.0233 | 0.36 |
| 40 | 0.45 ± 0.00 | 0.056 ± 0.006 | 0.0198 | 0.38 |

Order of Al/Bi in those boxes. α is the Warren–Cowley parameter of a shell, with its number of neighbours: negative where unlike neighbours are commoner than by chance. The strongest wave's share of the occupations' variance, and the correlation beyond a quarter of the box along each axis (a root mean square), are near 0 without long-range order
| T (K) | α at 3.50 Å (1) | α at 3.64 Å (2) | α at 6.21 Å (2) | α at 6.22 Å (4) | α at 6.24 Å (2) | Strongest wave | Far along a | Far along b | Far along c |
| --- | --- | --- | --- | --- | --- | --- | --- | --- | --- |
| 40000 | −0.002 | −0.002 | 0.002 | −0.002 | −0.003 | 0.009 | 0.02 | 0.02 | 0.02 |
| 16000 | −0.004 | −0.005 | 0.005 | −0.003 | −0.005 | 0.009 | 0.02 | 0.02 | 0.02 |
| 9000 | −0.012 | −0.011 | 0.006 | −0.005 | −0.009 | 0.009 | 0.02 | 0.02 | 0.02 |
| 6000 | −0.014 | −0.018 | 0.008 | −0.007 | −0.013 | 0.009 | 0.02 | 0.02 | 0.02 |
| 4000 | −0.015 | −0.027 | 0.015 | −0.011 | −0.016 | 0.009 | 0.02 | 0.02 | 0.02 |
| 3000 | −0.020 | −0.037 | 0.017 | −0.014 | −0.020 | 0.009 | 0.02 | 0.02 | 0.02 |
| 2400 | −0.020 | −0.045 | 0.022 | −0.017 | −0.022 | 0.009 | 0.02 | 0.02 | 0.02 |
| 2000 | −0.026 | −0.050 | 0.027 | −0.020 | −0.028 | 0.009 | 0.02 | 0.02 | 0.02 |
| 1700 | −0.032 | −0.057 | 0.033 | −0.021 | −0.036 | 0.009 | 0.02 | 0.02 | 0.02 |
| 1450 | −0.037 | −0.061 | 0.038 | −0.023 | −0.038 | 0.009 | 0.02 | 0.02 | 0.02 |
| 1200 | −0.043 | −0.076 | 0.043 | −0.030 | −0.046 | 0.009 | 0.02 | 0.02 | 0.02 |
| 1050 | −0.047 | −0.080 | 0.051 | −0.031 | −0.053 | 0.009 | 0.02 | 0.02 | 0.02 |
| 900 | −0.051 | −0.096 | 0.059 | −0.037 | −0.059 | 0.010 | 0.02 | 0.02 | 0.02 |
| 780 | −0.062 | −0.105 | 0.067 | −0.042 | −0.069 | 0.010 | 0.02 | 0.02 | 0.02 |
| 680 | −0.067 | −0.117 | 0.078 | −0.047 | −0.075 | 0.010 | 0.02 | 0.02 | 0.02 |
| 600 | −0.073 | −0.127 | 0.089 | −0.051 | −0.085 | 0.011 | 0.02 | 0.02 | 0.02 |
| 520 | −0.084 | −0.138 | 0.102 | −0.058 | −0.095 | 0.011 | 0.02 | 0.02 | 0.02 |
| 450 | −0.094 | −0.152 | 0.120 | −0.062 | −0.107 | 0.011 | 0.02 | 0.03 | 0.02 |
| 390 | −0.103 | −0.165 | 0.136 | −0.070 | −0.120 | 0.012 | 0.02 | 0.03 | 0.02 |
| 340 | −0.118 | −0.179 | 0.163 | −0.076 | −0.138 | 0.013 | 0.02 | 0.03 | 0.03 |
| 300 | −0.128 | −0.190 | 0.188 | −0.083 | −0.155 | 0.014 | 0.02 | 0.03 | 0.03 |
| 260 | −0.145 | −0.202 | 0.226 | −0.092 | −0.180 | 0.017 | 0.02 | 0.03 | 0.03 |
| 225 | −0.171 | −0.216 | 0.273 | −0.101 | −0.207 | 0.022 | 0.03 | 0.03 | 0.03 |
| 218 | −0.178 | −0.219 | 0.287 | −0.102 | −0.216 | 0.023 | 0.03 | 0.03 | 0.03 |
| 210 | −0.185 | −0.221 | 0.302 | −0.104 | −0.224 | 0.025 | 0.03 | 0.03 | 0.03 |
| 202 | −0.195 | −0.225 | 0.320 | −0.107 | −0.235 | 0.028 | 0.03 | 0.03 | 0.04 |
| 195 | −0.201 | −0.228 | 0.337 | −0.110 | −0.243 | 0.029 | 0.03 | 0.04 | 0.04 |
| 185 | −0.220 | −0.229 | 0.368 | −0.115 | −0.259 | 0.040 | 0.04 | 0.04 | 0.05 |
| 176 | −0.234 | −0.232 | 0.399 | −0.120 | −0.273 | 0.048 | 0.04 | 0.05 | 0.05 |
| 170 | −0.253 | −0.226 | 0.423 | −0.127 | −0.286 | 0.072 | 0.05 | 0.06 | 0.07 |
| 160 | −0.302 | −0.203 | 0.474 | −0.151 | −0.318 | 0.188 | 0.13 | 0.13 | 0.14 |
| 151 | −0.339 | −0.178 | 0.507 | −0.175 | −0.344 | 0.302 | 0.21 | 0.22 | 0.20 |
| 145 | −0.360 | −0.161 | 0.523 | −0.193 | −0.360 | 0.384 | 0.27 | 0.28 | 0.25 |
| 134 | −0.376 | −0.153 | 0.544 | −0.212 | −0.373 | 0.433 | 0.30 | 0.32 | 0.28 |
| 125 | −0.385 | −0.148 | 0.559 | −0.226 | −0.382 | 0.468 | 0.32 | 0.35 | 0.29 |
| 105 | −0.395 | −0.142 | 0.578 | −0.248 | −0.393 | 0.507 | 0.34 | 0.39 | 0.32 |
| 90 | −0.398 | −0.140 | 0.585 | −0.262 | −0.397 | 0.525 | 0.34 | 0.41 | 0.33 |
| 75 | −0.399 | −0.139 | 0.589 | −0.275 | −0.399 | 0.535 | 0.35 | 0.42 | 0.33 |
| 62 | −0.400 | −0.138 | 0.591 | −0.286 | −0.400 | 0.542 | 0.35 | 0.43 | 0.33 |
| 50 | −0.400 | −0.138 | 0.592 | −0.295 | −0.400 | 0.547 | 0.35 | 0.44 | 0.34 |
| 40 | −0.400 | −0.137 | 0.592 | −0.303 | −0.400 | 0.547 | 0.35 | 0.44 | 0.34 |

The three sizes side by side, as 4×4×7 / 7×7×7 / 7×12×12 cells, with about 2524 / 502 / 76 kept sweeps at each temperature. A larger box whose energy stays above a smaller one's may have fallen out of equilibrium, and its entropy is then too high
| T (K) | Energy (meV/atom) | Heat capacity (k per shared site) | Strongest wave of Al/Bi |
| --- | --- | --- | --- |
| 40000 | 3.08 / 3.10 / 3.10 | 0.00 / 0.00 / 0.00 | 0.06 / 0.02 / 0.01 |
| 16000 | 3.06 / 3.07 / 3.08 | 0.00 / 0.00 / 0.00 | 0.06 / 0.02 / 0.01 |
| 9000 | 3.03 / 3.05 / 3.05 | 0.00 / 0.00 / 0.00 | 0.06 / 0.02 / 0.01 |
| 6000 | 3.01 / 3.02 / 3.02 | 0.00 / 0.00 / 0.00 | 0.06 / 0.02 / 0.01 |
| 4000 | 2.96 / 2.98 / 2.98 | 0.00 / 0.00 / 0.00 | 0.06 / 0.02 / 0.01 |
| 3000 | 2.92 / 2.94 / 2.93 | 0.00 / 0.00 / 0.00 | 0.06 / 0.02 / 0.01 |
| 2400 | 2.88 / 2.89 / 2.90 | 0.00 / 0.00 / 0.00 | 0.06 / 0.02 / 0.01 |
| 2000 | 2.84 / 2.85 / 2.86 | 0.01 / 0.01 / 0.01 | 0.06 / 0.02 / 0.01 |
| 1700 | 2.81 / 2.81 / 2.82 | 0.01 / 0.01 / 0.01 | 0.06 / 0.02 / 0.01 |
| 1450 | 2.76 / 2.77 / 2.77 | 0.01 / 0.01 / 0.01 | 0.06 / 0.02 / 0.01 |
| 1200 | 2.70 / 2.72 / 2.71 | 0.01 / 0.01 / 0.01 | 0.06 / 0.02 / 0.01 |
| 1050 | 2.66 / 2.67 / 2.67 | 0.02 / 0.02 / 0.02 | 0.06 / 0.02 / 0.01 |
| 900 | 2.59 / 2.60 / 2.61 | 0.02 / 0.02 / 0.02 | 0.06 / 0.02 / 0.01 |
| 780 | 2.53 / 2.54 / 2.54 | 0.03 / 0.03 / 0.03 | 0.06 / 0.03 / 0.01 |
| 680 | 2.47 / 2.47 / 2.48 | 0.03 / 0.03 / 0.03 | 0.06 / 0.03 / 0.01 |
| 600 | 2.40 / 2.41 / 2.41 | 0.04 / 0.04 / 0.04 | 0.07 / 0.03 / 0.01 |
| 520 | 2.32 / 2.33 / 2.33 | 0.05 / 0.05 / 0.05 | 0.07 / 0.03 / 0.01 |
| 450 | 2.23 / 2.23 / 2.24 | 0.07 / 0.07 / 0.07 | 0.07 / 0.03 / 0.01 |
| 390 | 2.13 / 2.13 / 2.14 | 0.09 / 0.09 / 0.08 | 0.07 / 0.03 / 0.01 |
| 340 | 2.02 / 2.03 / 2.03 | 0.12 / 0.11 / 0.11 | 0.08 / 0.03 / 0.01 |
| 300 | 1.91 / 1.92 / 1.92 | 0.15 / 0.14 / 0.15 | 0.08 / 0.04 / 0.01 |
| 260 | 1.76 / 1.78 / 1.78 | 0.20 / 0.19 / 0.18 | 0.09 / 0.04 / 0.02 |
| 225 | 1.59 / 1.62 / 1.62 | 0.27 / 0.24 / 0.24 | 0.11 / 0.05 / 0.02 |
| 218 | 1.55 / 1.59 / 1.58 | 0.29 / 0.26 / 0.26 | 0.12 / 0.05 / 0.02 |
| 210 | 1.49 / 1.54 / 1.54 | 0.33 / 0.28 / 0.29 | 0.12 / 0.05 / 0.02 |
| 202 | 1.43 / 1.49 / 1.48 | 0.35 / 0.29 / 0.30 | 0.13 / 0.05 / 0.03 |
| 195 | 1.38 / 1.44 / 1.43 | 0.39 / 0.33 / 0.32 | 0.14 / 0.06 / 0.03 |
| 185 | 1.28 / 1.36 / 1.35 | 0.48 / 0.37 / 0.39 | 0.16 / 0.06 / 0.04 |
| 176 | 1.18 / 1.29 / 1.27 | 0.63 / 0.43 / 0.47 | 0.19 / 0.07 / 0.05 |
| 170 | 1.08 / 1.23 / 1.20 | 0.81 / 0.53 / 0.53 | 0.22 / 0.08 / 0.07 |
| 160 | 0.89 / 1.09 / 1.03 | 0.90 / 0.81 / 0.62 | 0.28 / 0.10 / 0.19 |
| 151 | 0.75 / 0.87 / 0.90 | 0.77 / 1.21 / 0.48 | 0.34 / 0.14 / 0.30 |
| 145 | 0.66 / 0.74 / 0.81 | 0.53 / 0.92 / 0.40 | 0.38 / 0.16 / 0.38 |
| 134 | 0.56 / 0.55 / 0.72 | 0.27 / 0.50 / 0.32 | 0.46 / 0.18 / 0.43 |
| 125 | 0.52 / 0.48 / 0.66 | 0.25 / 0.31 / 0.24 | 0.48 / 0.19 / 0.47 |
| 105 | 0.45 / 0.39 / 0.58 | 0.12 / 0.14 / 0.14 | 0.47 / 0.21 / 0.51 |
| 90 | 0.42 / 0.36 / 0.54 | 0.11 / 0.07 / 0.09 | 0.48 / 0.21 / 0.52 |
| 75 | 0.37 / 0.33 / 0.51 | 0.14 / 0.08 / 0.09 | 0.50 / 0.21 / 0.54 |
| 62 | 0.33 / 0.30 / 0.48 | 0.09 / 0.08 / 0.06 | 0.51 / 0.21 / 0.54 |
| 50 | 0.32 / 0.28 / 0.47 | 0.03 / 0.03 / 0.05 | 0.51 / 0.22 / 0.55 |
| 40 | 0.32 / 0.27 / 0.45 | 0.01 / 0.02 / 0.06 | 0.51 / 0.22 / 0.55 |
